# More states and competing phases in DFT: TlAgAs3AuO9

DFT here is VASP in r²SCAN+rVV10.

S374, as DFT relaxed it:
C2; a 14.322, b 8.457, c 7.209, α 90.0, β 118.5, γ 90.0
Tl 4c 0.212 0.321 0.899
Ag 4c 0.602 0.442 0.676
As 4c 0.334 0.642 0.669
As 4c 0.833 0.482 0.663
As 2a 0.000 0.652 0.000
As 2a 0.000 0.982 0.000
Au 2b 0.000 0.302 0.500
Au 2b 0.000 0.644 0.500
O 4c 0.227 0.504 0.621
O 4c 0.755 0.314 0.667
O 4c 0.441 0.502 0.710
O 4c 0.938 0.631 0.702
O 4c 0.896 0.510 0.947
O 4c 0.724 0.619 0.621
O 4c 0.082 0.815 0.995
O 4c 0.894 0.121 0.954
O 4c 0.920 0.312 0.667
Tl has 6 O at 2.62–2.93 Å; Ag has 5 O at 2.48–2.67 Å; As has 6 O at 1.81–1.90 Å; Au has 2 O at 2.03–2.04 Å.

The relaxation of S374 on the coarser k-mesh, printed by the script:
step   energy/eV  volume/Å³  force/(eV/Å)  pressure/GPa  cycles
   1  -463.23638    377.629        0.4106         3.315      11
   2  -463.32237    382.933         0.032         0.272      13
   3  -463.32336    383.704        0.0085         0.007      13

VASP's OSZICAR for S374, on the final 4×4×4 k-mesh:
       N       E                     dE             d eps       ncg     rms          rms(c)
DAV:   1    -0.463303356608E+03   -0.46330E+03   -0.64263E+00 12624   0.178E+01    0.494E+00
DAV:   2    -0.463339409183E+03   -0.36053E-01   -0.73099E-01 15248   0.604E+00    0.355E+00
DAV:   3    -0.463341062309E+03   -0.16531E-02   -0.13558E-01 15584   0.356E+00    0.689E-01
DAV:   4    -0.463333933199E+03    0.71291E-02   -0.27994E-02 13256   0.212E+00    0.202E-01
DAV:   5    -0.463335115538E+03   -0.11823E-02   -0.18539E-02 16240   0.735E-01    0.856E-02
DAV:   6    -0.463335159744E+03   -0.44206E-04   -0.11680E-03 15160   0.319E-01    0.495E-02
DAV:   7    -0.463335210475E+03   -0.50731E-04   -0.30787E-04 13576   0.151E-01    0.230E-02
DAV:   8    -0.463335233341E+03   -0.22866E-04   -0.21234E-04 10312   0.720E-02    0.684E-03
DAV:   9    -0.463335234539E+03   -0.11977E-05   -0.16310E-05  7816   0.451E-02
   1 F= -.46333523E+03 E0= -.46333523E+03  d E =-.162385-102

S581, as DFT relaxed it:
C2; a 12.587, b 8.457, c 8.643, α 90.0, β 123.7, γ 90.0
Tl 4c 0.696 0.514 0.418
Ag 4c 0.584 0.888 0.193
As 4c 0.333 0.688 0.172
As 4c 0.662 0.349 0.827
As 2b 0.000 0.685 0.500
As 2b 0.500 0.854 0.500
Au 2a 0.000 0.690 0.000
Au 2a 0.000 0.032 0.000
O 4c 0.506 0.713 0.339
O 4c 0.156 0.703 0.986
O 4c 0.804 0.017 0.270
O 4c 0.332 0.828 0.009
O 4c 0.993 0.828 0.656
O 4c 0.172 0.710 0.676
O 4c 0.973 0.518 0.612
O 4c 0.862 0.021 0.054
O 4c 0.673 0.825 0.674
Tl has 6 O at 2.62–2.91 Å; Ag has 5 O at 2.43–2.69 Å; As has 6 O at 1.80–1.91 Å; Au has 2 O at 2.03–2.04 Å.

The relaxation of S581 on the coarser k-mesh, printed by the script:
step   energy/eV  volume/Å³  force/(eV/Å)  pressure/GPa  cycles
   1  -463.07355    376.642        0.3932         3.338      10
   2  -463.15975    382.236        0.0307         0.267      13
   3  -463.16063    382.842        0.0054         0.037      13

VASP's OSZICAR for S581, on the final 4×4×3 k-mesh:
       N       E                     dE             d eps       ncg     rms          rms(c)
DAV:   1    -0.463165724686E+03   -0.46317E+03   -0.65602E+00 14280   0.212E+01    0.696E+00
DAV:   2    -0.463198389088E+03   -0.32664E-01   -0.76081E-01 15416   0.747E+00    0.393E+00
DAV:   3    -0.463199570729E+03   -0.11816E-02   -0.13721E-01 16720   0.397E+00    0.897E-01
DAV:   4    -0.463199949251E+03   -0.37852E-03   -0.28270E-02 14384   0.195E+00    0.273E-01
DAV:   5    -0.463201145200E+03   -0.11959E-02   -0.15678E-02 17576   0.906E-01    0.771E-02
DAV:   6    -0.463201363171E+03   -0.21797E-03   -0.25263E-03 13312   0.527E-01    0.432E-02
DAV:   7    -0.463201614307E+03   -0.25114E-03   -0.23735E-03 17032   0.212E-01    0.228E-02
DAV:   8    -0.463201633591E+03   -0.19283E-04   -0.14737E-04 10896   0.108E-01    0.102E-02
DAV:   9    -0.463201644269E+03   -0.10679E-04   -0.73236E-05  8704   0.580E-02    0.540E-03
DAV:  10    -0.463201648255E+03   -0.39858E-05   -0.24813E-05  8608   0.356E-02
   1 F= -.46320165E+03 E0= -.46320165E+03  d E =-.152077E-30

S244, as DFT relaxed it:
P1; a 8.458, b 8.479, c 13.088, α 81.1, β 71.3, γ 60.1
Tl 0.796 0.147 0.264
Tl 0.219 0.329 0.238
Tl 0.887 0.489 0.737
Tl 0.131 0.978 0.763
Ag 0.528 0.929 0.261
Ag 0.737 0.551 0.240
Ag 0.332 0.236 0.752
Ag 0.680 0.896 0.750
As 0.016 0.137 0.498
As 0.999 0.328 0.004
As 0.331 0.998 0.006
As 0.344 0.141 0.499
As 0.667 0.332 0.004
As 0.670 0.994 0.001
As 0.992 0.661 0.000
As 0.013 0.813 0.498
As 0.344 0.472 0.498
As 0.343 0.657 0.001
As 0.671 0.809 0.499
As 0.678 0.476 0.503
Au 0.336 0.733 0.251
Au 0.994 0.736 0.248
Au 0.691 0.234 0.752
Au 0.335 0.575 0.751
O 0.088 0.125 0.088
O 0.925 0.727 0.413
O 0.085 0.742 0.083
O 0.919 0.344 0.420
O 0.971 0.015 0.416
O 0.033 0.460 0.088
O 0.417 0.455 0.083
O 0.262 0.060 0.414
O 0.423 0.074 0.085
O 0.265 0.685 0.413
O 0.313 0.344 0.415
O 0.378 0.783 0.090
O 0.748 0.792 0.087
O 0.590 0.397 0.422
O 0.752 0.410 0.088
O 0.592 0.010 0.412
O 0.638 0.677 0.415
O 0.700 0.126 0.082
O 0.099 0.605 0.575
O 0.915 0.247 0.922
O 0.097 0.222 0.581
O 0.913 0.865 0.918
O 0.963 0.531 0.919
O 0.052 0.934 0.582
O 0.430 0.938 0.582
O 0.248 0.584 0.917
O 0.423 0.561 0.587
O 0.250 0.201 0.921
O 0.297 0.866 0.926
O 0.384 0.268 0.583
O 0.760 0.266 0.588
O 0.581 0.911 0.920
O 0.765 0.886 0.579
O 0.586 0.535 0.919
O 0.628 0.204 0.915
O 0.714 0.605 0.582
Tl has 6 O at 2.63–2.95 Å; Ag has 2 or 5 O at 2.11–2.78 Å; As has 6 O at 1.80–1.91 Å; Au has 2 O at 2.03–2.06 Å.

The relaxation of S244 on the coarser k-mesh, printed by the script:
step   energy/eV  volume/Å³  force/(eV/Å)  pressure/GPa  cycles
   1  -926.64765    758.126        0.4019         3.309      10
   2  -926.82224    769.249        0.0366         0.263      13
   3   -926.8229    770.858        0.0243         -0.03      13

VASP's OSZICAR for S244, on the final 4×3×2 k-mesh:
       N       E                     dE             d eps       ncg     rms          rms(c)
DAV:   1    -0.926648158786E+03   -0.92665E+03   -0.12366E+01 13500   0.196E+01    0.606E+00
DAV:   2    -0.926815375364E+03   -0.16722E+00   -0.23922E+00 17810   0.102E+01    0.603E+00
DAV:   3    -0.926816736111E+03   -0.13607E-02   -0.16797E-01 16930   0.245E+00    0.482E+00
DAV:   4    -0.926815537683E+03    0.11984E-02   -0.88169E-02 17440   0.496E+00    0.349E-01
DAV:   5    -0.926812455801E+03    0.30819E-02   -0.18602E-02 13050   0.199E+00    0.183E-01
DAV:   6    -0.926812678170E+03   -0.22237E-03   -0.12981E-02 18300   0.118E+00    0.829E-02
DAV:   7    -0.926814607341E+03   -0.19292E-02   -0.20005E-02 14310   0.506E-01    0.607E-02
DAV:   8    -0.926814771022E+03   -0.16368E-03   -0.17412E-03 13300   0.263E-01    0.330E-02
DAV:   9    -0.926814828912E+03   -0.57890E-04   -0.63040E-04 14250   0.143E-01    0.112E-02
DAV:  10    -0.926814855448E+03   -0.26536E-04   -0.32610E-04 10600   0.114E-01    0.116E-02
DAV:  11    -0.926814856328E+03   -0.87968E-06   -0.47280E-05  8420   0.723E-02
   1 F= -.92681486E+03 E0= -.92681486E+03  d E =-.493003E-33

S2352, as DFT relaxed it:
P1; a 6.814, b 9.753, c 11.850, α 65.8, β 74.5, γ 89.9
Tl 0.426 0.556 0.166
Tl 0.008 0.061 0.940
Tl 0.928 0.726 0.169
Tl 0.508 0.459 0.897
Ag 0.823 0.850 0.367
Ag 0.840 0.330 0.811
Ag 0.995 0.989 0.500
Ag 0.523 0.977 0.502
As 0.990 0.490 0.997
As 0.809 0.816 0.837
As 0.663 0.162 0.161
As 0.491 0.989 0.998
As 0.667 0.158 0.662
As 0.525 0.505 0.482
As 0.311 0.819 0.837
As 0.170 0.662 0.657
As 0.340 0.827 0.323
As 0.166 0.159 0.161
As 0.027 0.496 0.483
As 0.838 0.329 0.326
Au 0.256 0.310 0.787
Au 0.686 0.693 0.633
Au 0.174 0.154 0.648
Au 0.314 0.221 0.395
O 0.027 0.435 0.356
O 0.306 0.891 0.958
O 0.804 0.626 0.958
O 0.530 0.693 0.357
O 0.413 0.838 0.160
O 0.786 0.346 0.027
O 0.558 0.753 0.840
O 0.636 0.443 0.356
O 0.545 0.973 0.295
O 0.910 0.477 0.161
O 0.705 0.881 0.964
O 0.777 0.568 0.482
O 0.666 0.093 0.038
O 0.017 0.541 0.621
O 0.527 0.324 0.622
O 0.166 0.347 0.036
O 0.098 0.509 0.825
O 0.424 0.029 0.699
O 0.279 0.435 0.480
O 0.287 0.102 0.031
O 0.204 0.631 0.964
O 0.592 0.146 0.827
O 0.415 0.577 0.614
O 0.416 0.236 0.158
O 0.321 0.779 0.699
O 0.656 0.225 0.289
O 0.159 0.970 0.289
O 0.816 0.999 0.700
O 0.741 0.173 0.495
O 0.133 0.685 0.357
O 0.915 0.088 0.161
O 0.927 0.752 0.699
O 0.918 0.287 0.614
O 0.243 0.814 0.493
O 0.046 0.215 0.295
O 0.059 0.880 0.839
Tl has 4 to 8 O at 2.40–3.26 Å; Ag has 6 O at 2.34–2.68 Å; As has 6 O at 1.81–2.01 Å; Au has 2 to 4 O at 2.16–2.65 Å; Tl–Ag contacts of 2.75 Å; Tl–Au contacts of 2.61 Å.

The relaxation of S2352 on the coarser k-mesh, printed by the script:
step   energy/eV  volume/Å³  force/(eV/Å)  pressure/GPa  cycles
   1   -920.0308    670.224        0.2128         4.649      11
   2  -920.28336    684.776        0.1093         0.489      13
   3  -920.28326    687.201        0.0977        -0.147      12
   4   -920.2924    686.879        0.0303        -0.068      12

VASP's OSZICAR for S2352, on the final 5×4×3 k-mesh:
       N       E                     dE             d eps       ncg     rms          rms(c)
DAV:   1    -0.920273089115E+03   -0.92027E+03   -0.13828E+01 31605   0.178E+01    0.782E+00
DAV:   2    -0.920304823846E+03   -0.31735E-01   -0.15969E+00 40200   0.694E+00    0.591E+00
DAV:   3    -0.920298461091E+03    0.63628E-02   -0.26967E-01 41175   0.298E+00    0.165E+00
DAV:   4    -0.920290488559E+03    0.79725E-02   -0.49514E-02 34680   0.182E+00    0.203E-01
DAV:   5    -0.920291711592E+03   -0.12230E-02   -0.16214E-02 43740   0.590E-01    0.952E-02
DAV:   6    -0.920291791295E+03   -0.79703E-04   -0.10050E-03 39765   0.214E-01    0.532E-02
DAV:   7    -0.920291821171E+03   -0.29876E-04   -0.21835E-04 27150   0.113E-01    0.210E-02
DAV:   8    -0.920291836568E+03   -0.15397E-04   -0.17569E-04 23685   0.731E-02
   1 F= -.92029184E+03 E0= -.92028446E+03  d E =-.147629E-01

TlAgAs4O12, as DFT relaxed it:
P-31m; a 4.865, b 4.865, c 9.995, α 90.0, β 90.0, γ 120.0
Tl 1b 0.000 0.000 0.500
Ag 1a 0.000 0.000 0.000
As 4h 0.333 0.667 0.255
O 6k 0.000 0.624 0.364
O 6k 0.623 0.623 0.159
Tl has 6 O at 2.28 Å; Ag has 6 O at 2.43 Å; As has 6 O at 1.80–1.88 Å.

The relaxation of TlAgAs4O12 on the coarser k-mesh, printed by the script:
step   energy/eV  volume/Å³  force/(eV/Å)  pressure/GPa  cycles
   1  -219.56952    202.696        0.5911         4.607      10
   2  -219.67794    205.228        0.0723         0.403      14
   3  -219.68187    205.041        0.0288         0.013      14
   4  -219.68245    204.864         0.011         0.008      11

VASP's OSZICAR for TlAgAs4O12, on the final 8×8×4 k-mesh:
       N       E                     dE             d eps       ncg     rms          rms(c)
DAV:   1    -0.219726078188E+03   -0.21973E+03   -0.37523E+00 10276   0.183E+01    0.180E+00
DAV:   2    -0.219700808876E+03    0.25269E-01   -0.68150E-01 12096   0.801E+00    0.117E+00
DAV:   3    -0.219693067816E+03    0.77411E-02   -0.88173E-02 11606   0.230E+00    0.675E-01
DAV:   4    -0.219690472670E+03    0.25951E-02   -0.12277E-02 11976   0.833E-01    0.250E-01
DAV:   5    -0.219690032035E+03    0.44063E-03   -0.37940E-03 11670   0.424E-01    0.677E-02
DAV:   6    -0.219690043633E+03   -0.11598E-04   -0.47796E-04 11408   0.212E-01    0.266E-02
DAV:   7    -0.219690043633E+03   -0.20009E-09   -0.10105E-04 10328   0.812E-02    0.152E-02
DAV:   8    -0.219690048982E+03   -0.53491E-05   -0.84599E-06  5896   0.275E-02
   1 F= -.21969005E+03 E0= -.21968901E+03  d E =-.208535E-02

AgAsO3, as DFT relaxed it:
R-3c; a 4.891, b 4.891, c 34.041, α 90.0, β 90.0, γ 120.0
Ag 12c 0.333 0.667 0.240
As 12c 0.000 0.000 0.168
O 36f 0.714 0.663 0.197
Ag has 6 O at 2.37–2.63 Å; As has 6 O at 1.83–1.86 Å.

The relaxation of AgAsO3 on the coarser k-mesh, printed by the script:
step   energy/eV  volume/Å³  force/(eV/Å)  pressure/GPa  cycles
   1  -222.14687    231.973        0.4029         3.387       8
   2  -222.20679    234.737        0.0272         0.264      12
   3  -222.20743    235.034        0.0028         0.015      13

VASP's OSZICAR for AgAsO3, on the final 6×6×2 k-mesh:
       N       E                     dE             d eps       ncg     rms          rms(c)
DAV:   1    -0.222221603760E+03   -0.22222E+03   -0.48331E+00  7464   0.165E+01    0.215E+00
DAV:   2    -0.222214657519E+03    0.69462E-02   -0.36469E-01  8840   0.530E+00    0.130E+00
DAV:   3    -0.222210875334E+03    0.37822E-02   -0.50403E-02  9080   0.153E+00    0.418E-01
DAV:   4    -0.222210315150E+03    0.56018E-03   -0.79377E-03  7784   0.901E-01    0.155E-01
DAV:   5    -0.222210222883E+03    0.92267E-04   -0.10754E-03  8792   0.217E-01    0.356E-02
DAV:   6    -0.222210256608E+03   -0.33725E-04   -0.13298E-04  7664   0.672E-02    0.220E-02
DAV:   7    -0.222210259230E+03   -0.26220E-05   -0.82736E-06  4376   0.267E-02
   1 F= -.22221026E+03 E0= -.22221026E+03  d E =-.264501E-56

AgAu3, as DFT relaxed it:
Pm-3m; a 4.096, b 4.096, c 4.096, α 90.0, β 90.0, γ 90.0
Ag 1b 0.500 0.500 0.500
Au 3d 0.500 0.000 0.000
Ag has 12 neighbours at 2.90 Å; Au has 12 neighbours at 2.90 Å.

The relaxation of AgAu3 on the coarser k-mesh, printed by the script:
step   energy/eV  volume/Å³  force/(eV/Å)  pressure/GPa  cycles
   1  -167.15879     70.745             0        -3.004       9
   2  -167.17318     69.035             0         0.418      10
   3  -167.17316     69.239             0        -0.021      12
   4   -167.2766     69.239             0        -1.047       9
   5  -167.27827     68.722             0         0.089      11

VASP's OSZICAR for AgAu3, on the final 8×8×8 k-mesh:
       N       E                     dE             d eps       ncg     rms          rms(c)
DAV:   1    -0.167386850382E+03   -0.16739E+03   -0.17818E+00  7376   0.155E+01    0.565E+00
DAV:   2    -0.167282608382E+03    0.10424E+00   -0.45861E-01  8544   0.129E+01    0.521E+00
DAV:   3    -0.167281378045E+03    0.12303E-02   -0.44641E-02  6432   0.260E+00    0.326E+00
DAV:   4    -0.167281196080E+03    0.18196E-03   -0.68193E-03  7600   0.850E-01    0.120E-01
DAV:   5    -0.167281122075E+03    0.74005E-04   -0.65999E-04  7680   0.525E-01    0.584E-02
DAV:   6    -0.167281142271E+03   -0.20196E-04   -0.66283E-05  7968   0.996E-02    0.157E-02
DAV:   7    -0.167281150123E+03   -0.78522E-05   -0.68542E-06  5808   0.330E-02    0.333E-03
DAV:   8    -0.167281151223E+03   -0.10997E-05   -0.29599E-07  3840   0.970E-03
   1 F= -.16728115E+03 E0= -.16727827E+03  d E =-.577188E-02

AgAu2, as DFT relaxed it:
Immm; a 2.909, b 4.086, c 8.662, α 90.0, β 90.0, γ 90.0
Ag 2a 0.000 0.000 0.000
Au 4i 0.000 0.000 0.666
Ag has 12 neighbours at 2.89–2.91 Å; Au has 12 neighbours at 2.88–2.91 Å.

The relaxation of AgAu2 on the coarser k-mesh, printed by the script:
step   energy/eV  volume/Å³  force/(eV/Å)  pressure/GPa  cycles
   1  -117.77784     53.103        0.0496        -4.185       8
   2  -117.80239     51.274        0.0103         0.504      12
   3  -117.80259     51.445        0.0009        -0.047      11
   4  -117.80284     51.473        0.0024        -0.121      11

VASP's OSZICAR for AgAu2, on the final 12×9×8 k-mesh:
       N       E                     dE             d eps       ncg     rms          rms(c)
DAV:   1    -0.117840122998E+03   -0.11784E+03   -0.12484E+00 50972   0.131E+01    0.517E+00
DAV:   2    -0.117806202994E+03    0.33920E-01   -0.11699E-01 60108   0.749E+00    0.396E+00
DAV:   3    -0.117806309951E+03   -0.10696E-03   -0.25790E-02 58948   0.187E+00    0.118E+00
DAV:   4    -0.117805856538E+03    0.45341E-03   -0.21228E-03 46762   0.106E+00    0.101E-01
DAV:   5    -0.117805894201E+03   -0.37663E-04   -0.26002E-04 60250   0.239E-01    0.299E-02
DAV:   6    -0.117805913438E+03   -0.19237E-04   -0.22556E-05 53364   0.891E-02    0.145E-02
DAV:   7    -0.117805914388E+03   -0.95015E-06   -0.12946E-06 26396   0.255E-02    0.208E-03
DAV:   8    -0.117805914932E+03   -0.54418E-06   -0.93274E-07 25404   0.117E-02
   1 F= -.11780591E+03 E0= -.11780412E+03  d E =-.358675E-02

Ag2Au3, as DFT relaxed it:
P4/m; a 6.411, b 6.411, c 4.167, α 90.0, β 90.0, γ 90.0
Ag 4k 0.300 0.100 0.500
Au 1a 0.000 0.000 0.000
Au 4j 0.601 0.199 0.000
Au 1d 0.500 0.500 0.500
Ag has 12 neighbours at 2.86–2.91 Å; Au has 12 neighbours at 2.86–2.91 Å.

The relaxation of Ag2Au3 on the coarser k-mesh, printed by the script:
step   energy/eV  volume/Å³  force/(eV/Å)  pressure/GPa  cycles
   1  -372.23024     176.27        0.0384        -3.823      10
   2  -372.29302    170.649        0.0112         0.481      14
   3  -372.29425     171.26        0.0019         -0.02      13

VASP's OSZICAR for Ag2Au3, on the final 8×5×5 k-mesh:
       N       E                     dE             d eps       ncg     rms          rms(c)
DAV:   1    -0.372433289230E+03   -0.37243E+03   -0.38116E+00 11476   0.153E+01    0.793E+00
DAV:   2    -0.372342668712E+03    0.90621E-01   -0.37857E-01 15008   0.729E+00    0.632E+00
DAV:   3    -0.372347090745E+03   -0.44220E-02   -0.13082E-01 15012   0.292E+00    0.124E+00
DAV:   4    -0.372342807695E+03    0.42830E-02   -0.23536E-02 12856   0.205E+00    0.143E-01
DAV:   5    -0.372342946819E+03   -0.13912E-03   -0.18165E-03 13516   0.574E-01    0.530E-02
DAV:   6    -0.372343021070E+03   -0.74252E-04   -0.21041E-04 14144   0.136E-01    0.252E-02
DAV:   7    -0.372343042683E+03   -0.21613E-04   -0.10244E-05  7144   0.409E-02    0.111E-02
DAV:   8    -0.372343045410E+03   -0.27270E-05   -0.35481E-06  4896   0.307E-02
   1 F= -.37234305E+03 E0= -.37233688E+03  d E =-.123364E-01

Ag2Au5, as DFT relaxed it:
C2/c; a 12.772, b 4.980, c 7.588, α 90.0, β 92.1, γ 90.0
Ag 8f 0.571 0.834 0.106
Au 8f 0.858 0.165 0.037
Au 8f 0.713 0.835 0.820
Au 4e 0.000 0.833 0.250
Ag has 12 neighbours at 2.87–2.95 Å; Au has 12 neighbours at 2.87–2.97 Å.

The relaxation of Ag2Au5 on the coarser k-mesh, printed by the script:
step   energy/eV  volume/Å³  force/(eV/Å)  pressure/GPa  cycles
   1  -569.92715     248.26        0.0624        -3.954      10
   2  -570.02033     240.25        0.0186         0.495      14
   3  -570.02103    240.956        0.0153         0.004      11
   4  -570.02373    241.137        0.0031        -0.036      13

VASP's OSZICAR for Ag2Au5, on the final 7×5×5 k-mesh:
       N       E                     dE             d eps       ncg     rms          rms(c)
DAV:   1    -0.570138145250E+03   -0.57014E+03   -0.53671E+00 41288   0.161E+01    0.106E+01
DAV:   2    -0.570016616398E+03    0.12153E+00   -0.48306E-01 51888   0.723E+00    0.806E+00
DAV:   3    -0.570029475051E+03   -0.12859E-01   -0.24365E-01 52568   0.352E+00    0.776E-01
DAV:   4    -0.570017019205E+03    0.12456E-01   -0.52130E-02 46440   0.283E+00    0.299E-01
DAV:   5    -0.570017642519E+03   -0.62331E-03   -0.48159E-03 53040   0.669E-01    0.908E-02
DAV:   6    -0.570017730428E+03   -0.87909E-04   -0.15381E-04 50344   0.131E-01    0.415E-02
DAV:   7    -0.570017760659E+03   -0.30231E-04   -0.43917E-05 28352   0.950E-02    0.185E-02
DAV:   8    -0.570017769229E+03   -0.85696E-05   -0.53301E-06 17344   0.268E-02    0.805E-03
DAV:   9    -0.570017768094E+03    0.11347E-05   -0.28132E-06 16344   0.217E-02
   1 F= -.57001777E+03 E0= -.57000927E+03  d E =-.170011E-01
